# A search for the first reaction for S2: TlPPo3

Its self-consistent runs, the preliminary ones and those for corrections included. Energies and band edges depend on the program, functional, cutoff and k-points. VASP's pressures are less well converged than its energies
| Program | Functional | Cutoff (eV) | Cell | Å³/atom | k-points | Energy (eV) | Pressure (GPa) | Largest force (eV/Å) |
| --- | --- | --- | --- | --- | --- | --- | --- | --- |
| VASP | r2scan+rvv10 (spin) | 500 | Po3 | 38.978 | 9 | −176.42415 |  | 0.1847 |
| VASP | r2scan+rvv10 | 600 | Po3 | 37.831 | 9 | −176.47221 | −0.032 | 0.0028 |
| VASP | r2scan+rvv10 | 600 | Po3 | 37.831 | 31 | −176.51426 | −0.192 | 0.0211 |
| VASP | r2scan+rvv10 (spin) | 500 | Tl8Po8 | 36.729 | 6 | −894.48234 |  | 0.0911 |
| VASP | r2scan+rvv10 | 600 | Tl8Po8 | 35.153 | 6 | −894.75648 | 0.026 | 0.0119 |
| VASP | r2scan+rvv10 | 600 | Tl8Po8 | 35.153 | 9 | −894.60685 | 0.101 | 0.0178 |
| VASP | r2scan+rvv10 | 600 | Tl8Po8 | 35.153 | 15 | −894.77607 | −0.004 | 0.0655 |
| VASP | r2scan+rvv10 | 600 | Tl8Po8 | 34.894 | 15 | −894.88982 | −0.040 | 0.0138 |
| VASP | r2scan+rvv10 (spin) | 500 | Tl32Po32 | 34.087 | 2 | −3579.14635 |  | 0.5466 |
| VASP | r2scan+rvv10 | 600 | Tl32Po32 | 34.965 | 2 | −3580.08646 | −0.010 | 0.0273 |
| VASP | r2scan+rvv10 | 600 | Tl32Po32 | 34.965 | 6 | −3579.35481 | 0.087 | 0.2055 |
| VASP | r2scan+rvv10 | 600 | Tl32Po32 | 34.965 | 11 | −3579.33018 | 0.112 | 0.1531 |
| VASP | r2scan+rvv10 (spin) | 500 | Po18Tl6 | 37.579 | 5 | −1375.94701 |  | 0.2414 |
| VASP | r2scan+rvv10 | 600 | Po18Tl6 | 36.644 | 6 | −1376.40906 | 0.008 | 0.0216 |
| VASP | r2scan+rvv10 | 600 | Po18Tl6 | 36.644 | 20 | −1375.88115 | 0.282 | 0.1108 |
| VASP | r2scan+rvv10 | 600 | Po18Tl6 | 36.923 | 20 | −1375.96107 | −0.038 | 0.0260 |
| VASP | r2scan+rvv10 (spin) | 500 | P6Au4 | 19.126 | 11 | −252.32956 |  | 0.1427 |
| VASP | r2scan+rvv10 | 600 | P6Au4 | 18.923 | 16 | −252.41053 | 0.117 | 0.0184 |
| VASP | r2scan+rvv10 | 600 | P6Au4 | 18.923 | 54 | −252.40531 | 0.125 | 0.0495 |
| VASP | r2scan+rvv10 (spin) | 500 | P6Au4 | 18.923 | 46 | −252.38531 |  | 0.0546 |
| VASP | r2scan+rvv10 | 500 | P6Au4 | 18.923 | 46 | −252.38532 |  | 0.0556 |
| VASP | r2scan+rvv10 | 600 | P6Au4 | 18.923 | 89 | −252.40454 | 0.157 | 0.0497 |
| VASP | r2scan+rvv10 (spin) | 500 | Au4Tl1P10 | 20.515 | 4 | −340.13774 |  | 0.4188 |
| VASP | r2scan+rvv10 | 600 | Au4Tl1P10 | 20.214 | 6 | −340.12723 | −0.038 | 0.0375 |
| VASP | r2scan+rvv10 | 600 | Au4Tl1P10 | 20.214 | 28 | −340.16793 | −0.099 | 0.0520 |
| VASP | r2scan+rvv10 (spin) | 500 | Tl8Po20 | 39.662 | 4 | −1598.69313 |  | 0.2154 |
| VASP | r2scan+rvv10 | 600 | Tl8Po20 | 38.019 | 4 | −1599.28463 | −0.014 | 0.0174 |
| VASP | r2scan+rvv10 | 600 | Tl8Po20 | 38.052 | 4 | −1599.28556 | −0.022 | 0.0192 |
| VASP | r2scan+rvv10 | 600 | Tl8Po20 | 38.052 | 10 | −1599.32066 | −0.021 | 0.0332 |
